# HSE06 under pressure for F1-1: Mg5Zn8Sn5O4F28

Its self-consistent runs, the preliminary ones and those for corrections included. Energies and band edges depend on the cutoff and k-points, and different programs and functionals share no zero. A gap that is reported also takes in k-points off these meshes
| Program | Functional | Cutoff (eV) | Cell | Å³/atom | k-points | Energy (eV) | Band edges on its mesh (eV) | Pressure (GPa) | Largest force (eV/Å) |
| --- | --- | --- | --- | --- | --- | --- | --- | --- | --- |
| Our DFT code | r2scan+rvv10 | 500 | Mg5Zn8Sn5O4F28 | 12.729 | 37 | −91390.11838 | 5.9680 9.1938 | 0.061 | 0.0014 |
| Our DFT code | r2scan+rvv10 | 500 | Mg5Zn8Sn5O4F28 | 12.856 | 37 | −91390.09893 | 5.8221 9.0506 | −0.558 | 0.0009 |
| Our DFT code | r2scan+rvv10 | 500 | Mg5Zn8Sn5O4F28 | 12.856 | 37 | −91390.10076 | 5.8333 9.0384 | −0.542 | 0.0010 |
| Our DFT code | r2scan+rvv10 | 500 | Mg5Zn8Sn5O4F28 | 12.856 | 37 | −91390.10348 | 5.8221 9.0510 | −0.480 | 0.0012 |
| Our DFT code | r2scan+rvv10 | 500 | Mg5Zn8Sn5O4F28 | 12.729 | 37 | −91390.11007 | 5.9747 9.1982 | 0.139 | 0.0017 |
| Our DFT code | r2scan+rvv10 | 500 | Mg5Zn8Sn5O4F28 | 12.729 | 37 | −91390.10663 | 5.9635 9.1940 | 0.088 | 0.0005 |
| Our DFT code | r2scan+rvv10 | 500 | Mg5Zn8Sn5O4F28 | 12.729 | 37 | −91390.10878 | 5.9712 9.1842 | 0.069 | 0.0010 |
| Our DFT code | r2scan+rvv10 | 500 | Mg5Zn8Sn5O4F28 | 12.476 | 37 | −91390.06494 | 6.2546 9.4657 | 1.344 | 0.0008 |
| Our DFT code | r2scan+rvv10 | 500 | Mg5Zn8Sn5O4F28 | 12.986 | 37 | −91390.07733 | 5.6868 8.9060 | −1.040 | 0.0014 |
| Our DFT code | r2scan+rvv10 | 500 | Mg5Zn8Sn5O4F28 | 12.476 | 37 | −91390.06492 | 6.2539 9.4691 | 1.347 | 0.0006 |
| Our DFT code | r2scan+rvv10 | 500 | Mg5Zn8Sn5O4F28 | 12.986 | 37 | −91390.07746 | 5.6872 8.9051 | −1.048 | 0.0013 |
| Our DFT code | hse06 | 500 | Mg5Zn8Sn5O4F28 | 12.729 | 6 | −91248.54461 | 5.5871 9.4942 |  |  |
| Our DFT code | r2scan+rvv10 | 500 | Mg5Zn8Sn5O4F28 | 12.476 | 12 | −91390.06477 | 6.2566 9.4464 |  |  |
| Our DFT code | r2scan+rvv10 | 500 | Mg5Zn8Sn5O4F28 | 12.729 | 12 | −91390.11829 | 5.9704 9.1532 |  |  |
| Our DFT code | r2scan+rvv10 | 500 | Mg5Zn8Sn5O4F28 | 12.986 | 10 | −91390.07737 | 5.6857 8.9188 |  |  |
| Our DFT code | hse06 | 500 | Mg5Zn8Sn5O4F28 | 12.476 | 6 | −91248.28136 | 5.8909 9.7682 |  |  |
| Our DFT code | hse06 | 500 | Mg5Zn8Sn5O4F28 | 12.729 | 6 | −91248.54620 | 5.6071 9.5262 |  |  |
| Our DFT code | hse06 | 500 | Mg5Zn8Sn5O4F28 | 12.986 | 6 | −91248.71585 | 5.3284 9.2603 |  |  |
